# Searches of neighbouring compositions: Ti6Sn2PbBr36

DFT here is VASP in r²SCAN+rVV10. “The potential” is a learned interatomic potential.

TiSnPbBr12, as DFT relaxed it:
P1; a 7.392, b 11.218, c 12.332, α 91.1, β 97.0, γ 90.7
Ti 0.807 0.440 0.027
Ti 0.187 0.933 0.111
Sn 0.073 0.714 0.614
Sn 0.702 0.306 0.465
Pb 0.339 0.297 0.098
Pb 0.654 0.806 0.037
Br 0.438 0.404 0.361
Br 0.259 0.738 0.463
Br 0.062 0.903 0.715
Br 0.753 0.666 0.545
Br 0.981 0.816 0.213
Br 0.086 0.508 0.145
Br 0.618 0.567 0.142
Br 0.518 0.368 0.906
Br 0.000 0.312 0.920
Br 0.228 0.562 0.732
Br 0.138 0.214 0.675
Br 0.811 0.610 0.897
Br 0.225 0.132 0.516
Br 0.701 0.094 0.412
Br 0.613 0.062 0.730
Br 0.647 0.331 0.658
Br 0.751 0.272 0.151
Br 0.467 0.869 0.235
Br 0.178 0.112 0.239
Br 0.919 0.004 0.989
Br 0.240 0.764 0.986
Br 0.574 0.862 0.768
Br 0.979 0.408 0.424
Br 0.387 0.058 0.996
Ti has 6 Br at 2.47–2.59 Å; Sn has 4 Br at 2.44–2.49 Å; Pb has 7 or 8 Br at 2.97–3.47 Å; Br–Br contacts of 2.31–2.32 Å.

The relaxation of TiSnPbBr12 on the coarser k-mesh, printed by the script:
step   energy/eV  volume/Å³  force/(eV/Å)  pressure/GPa  cycles
   1  -529.26824    1005.02        0.3796         0.869      12
   2  -529.26782   1025.247         0.373         0.655      13
   3  -529.36869   1009.357        0.1688         0.401      12
   4  -529.40805   1012.882        0.0838        -0.025      13
   5  -529.40768   1014.543        0.1005        -0.053      11
   6  -529.41678   1015.926        0.0537        -0.007      12
   7  -529.41664   1015.581        0.0672         0.017      12
   8  -529.41982   1014.704         0.018         0.006      12

VASP's OSZICAR for TiSnPbBr12, on the final 3×2×2 k-mesh:
       N       E                     dE             d eps       ncg     rms          rms(c)
DAV:   1    -0.536127170848E+03   -0.53613E+03   -0.10935E+01  4808   0.490E+01    0.117E+01
DAV:   2    -0.530106341859E+03    0.60208E+01   -0.88736E+00  5016   0.285E+01    0.760E+00
DAV:   3    -0.529696569072E+03    0.40977E+00   -0.24594E+00  5104   0.233E+01    0.322E+00
DAV:   4    -0.529442902342E+03    0.25367E+00   -0.46829E-01  5208   0.461E+00    0.116E+00
DAV:   5    -0.529441420271E+03    0.14821E-02   -0.10940E-01  5136   0.193E+00    0.543E-01
DAV:   6    -0.529451563588E+03   -0.10143E-01   -0.42380E-02  5224   0.197E+00    0.780E-01
DAV:   7    -0.529443665764E+03    0.78978E-02   -0.35631E-02  4976   0.209E+00    0.373E-01
DAV:   8    -0.529439771031E+03    0.38947E-02   -0.59210E-03  5096   0.841E-01    0.129E-01
DAV:   9    -0.529439845932E+03   -0.74901E-04   -0.34904E-03  4936   0.277E-01    0.119E-01
DAV:  10    -0.529439387016E+03    0.45892E-03   -0.94742E-04  4576   0.255E-01    0.376E-02
DAV:  11    -0.529439423114E+03   -0.36098E-04   -0.22971E-04  4768   0.114E-01    0.197E-02
DAV:  12    -0.529439406678E+03    0.16436E-04   -0.17347E-05  2424   0.477E-02    0.949E-03
DAV:  13    -0.529439406328E+03    0.35024E-06   -0.13103E-05  2368   0.481E-02
   1 F= -.52943941E+03 E0= -.52943941E+03  d E =-.432966E-23

Ti2SnPbBr16, as DFT relaxed it:
P-1; a 11.232, b 12.421, c 12.457, α 113.3, β 90.0, γ 116.9
Ti 2i 0.504 0.750 0.001
Ti 2i 0.003 0.750 0.999
Sn 2i 0.995 0.750 0.500
Pb 2i 0.495 0.750 0.500
Br 2i 0.975 0.441 0.632
Br 2i 0.025 0.070 0.879
Br 2i 0.333 0.682 0.634
Br 2i 0.401 0.818 0.367
Br 2i 0.294 0.570 0.880
Br 2i 0.723 0.948 0.638
Br 2i 0.653 0.812 0.880
Br 2i 0.592 0.689 0.121
Br 2i 0.839 0.685 0.628
Br 2i 0.903 0.814 0.371
Br 2i 0.794 0.569 0.878
Br 2i 0.216 0.941 0.631
Br 2i 0.153 0.812 0.880
Br 2i 0.091 0.688 0.120
Br 2i 0.476 0.932 0.121
Br 2i 0.525 0.551 0.363
Ti has 4 Br at 2.32 Å; Sn has 4 Br at 2.46 Å; Pb has 4 Br at 2.55–2.56 Å.

The relaxation of Ti2SnPbBr16 on the coarser k-mesh, printed by the script:
step   energy/eV  volume/Å³  force/(eV/Å)  pressure/GPa  cycles
   1  -676.59098   1361.126        0.3951         0.836      11
   2  -676.60812   1388.527        0.3911         0.645      14
   3  -676.69134    1390.05        0.0283         0.034      12

VASP's OSZICAR for Ti2SnPbBr16, on the final 3×2×3 k-mesh:
       N       E                     dE             d eps       ncg     rms          rms(c)
DAV:   1    -0.676689844077E+03   -0.67669E+03   -0.59813E+00  7392   0.117E+01    0.180E+00
DAV:   2    -0.676724016084E+03   -0.34172E-01   -0.64646E-01  8328   0.617E+00    0.144E+00
DAV:   3    -0.676705697972E+03    0.18318E-01   -0.10015E-01  8472   0.320E+00    0.935E-01
DAV:   4    -0.676709907998E+03   -0.42100E-02   -0.48330E-02  8336   0.125E+00    0.277E-01
DAV:   5    -0.676709798723E+03    0.10927E-03   -0.87234E-03  8320   0.619E-01    0.235E-01
DAV:   6    -0.676709731168E+03    0.67555E-04   -0.18838E-03  8352   0.283E-01    0.646E-02
DAV:   7    -0.676709579175E+03    0.15199E-03   -0.26789E-04  7704   0.186E-01    0.353E-02
DAV:   8    -0.676709657537E+03   -0.78361E-04   -0.33680E-05  4256   0.849E-02    0.268E-02
DAV:   9    -0.676709606387E+03    0.51150E-04   -0.28469E-05  4048   0.432E-02    0.455E-03
DAV:  10    -0.676709614934E+03   -0.85473E-05   -0.11270E-05  3696   0.483E-02
   1 F= -.67670961E+03 E0= -.67670961E+03  d E =-.270445E-37

The lowest states of the two searches for Ti4SnPbBr24, in the potential:
group  atoms  Å³/atom  meV/atom
P1        60    33.83       0.0
P-1       60    33.84       0.1
P1        60    33.84       0.1
P1        60    33.84       0.1
P1        60    33.84       0.1
P1        60    33.83       0.1
P1        60    33.86       0.2
P1        60    33.85       0.2
P1        60    33.85       0.2
P1        60    33.86       0.3
P1        60    33.86       0.3
P1        60    33.86       0.3

The lowest of them:
P1; a 10.390, b 11.031, c 18.687, α 98.4, β 93.8, γ 105.5
Ti 0.633 0.043 0.541
Ti 0.875 0.623 0.621
Ti 0.630 0.709 0.210
Ti 0.871 0.290 0.290
Ti 0.131 0.875 0.374
Ti 0.372 0.457 0.455
Ti 0.128 0.542 0.044
Ti 0.369 0.123 0.125
Sn 0.627 0.376 0.876
Sn 0.867 0.955 0.956
Pb 0.133 0.210 0.709
Pb 0.373 0.790 0.789
Br 0.936 0.297 0.732
Br 0.570 0.703 0.764
Br 0.177 0.615 0.813
Br 0.312 0.879 0.679
Br 0.070 0.382 0.943
Br 0.432 0.618 0.555
Br 0.328 0.386 0.684
Br 0.192 0.119 0.818
Br 0.437 0.460 0.899
Br 0.058 0.870 0.934
Br 0.679 0.786 0.979
Br 0.809 0.042 0.850
Br 0.072 0.039 0.598
Br 0.932 0.783 0.722
Br 0.817 0.545 0.853
Br 0.687 0.290 0.982
Br 0.453 0.125 0.562
Br 0.055 0.543 0.599
Br 0.694 0.461 0.641
Br 0.815 0.705 0.520
Br 0.569 0.209 0.768
Br 0.432 0.961 0.900
Br 0.814 0.205 0.519
Br 0.691 0.961 0.641
Br 0.450 0.791 0.232
Br 0.051 0.209 0.268
Br 0.691 0.129 0.311
Br 0.812 0.372 0.189
Br 0.575 0.883 0.440
Br 0.927 0.123 0.063
Br 0.810 0.870 0.189
Br 0.689 0.628 0.311
Br 0.950 0.956 0.396
Br 0.553 0.376 0.433
Br 0.192 0.296 0.476
Br 0.313 0.538 0.354
Br 0.570 0.548 0.109
Br 0.427 0.284 0.226
Br 0.311 0.037 0.354
Br 0.190 0.793 0.475
Br 0.947 0.623 0.066
Br 0.549 0.042 0.103
Br 0.189 0.962 0.146
Br 0.310 0.206 0.024
Br 0.073 0.715 0.273
Br 0.929 0.451 0.391
Br 0.308 0.704 0.023
Br 0.187 0.461 0.145
Ti has 4 Br at 2.31–2.32 Å; Sn has 4 Br at 2.43–2.44 Å; Pb has 4 Br at 2.52 Å.

The lowest states of the two searches for Ti3SnPbBr20, in the potential:
group  atoms  Å³/atom  meV/atom
P1        50    33.93       0.0
P1        50    33.94       0.0
P-1       50    33.94       0.0
P-1       50    33.92       0.0
P-1       50    33.94       0.0
P1        50    33.94       0.1
P1        50    33.94       0.1
P1        50    33.94       0.1
P1        50    33.94       0.1
P1        50    33.94       0.1
P1        50    33.94       0.1
P1        50    33.96       0.1

The lowest of them:
P1; a 12.329, b 12.364, c 12.993, α 106.1, β 95.3, γ 113.6
Ti 0.600 0.452 0.204
Ti 0.597 0.945 0.196
Ti 0.799 0.852 0.605
Ti 0.797 0.346 0.598
Ti 0.400 0.052 0.803
Ti 0.397 0.545 0.796
Sn 0.001 0.253 0.005
Sn 0.997 0.746 0.998
Pb 0.200 0.653 0.403
Pb 0.196 0.145 0.396
Br 0.419 0.393 0.083
Br 0.778 0.005 0.316
Br 0.464 0.741 0.174
Br 0.634 0.959 0.028
Br 0.298 0.513 0.327
Br 0.903 0.882 0.073
Br 0.732 0.658 0.226
Br 0.563 0.438 0.372
Br 0.618 0.793 0.485
Br 0.979 0.406 0.717
Br 0.665 0.141 0.576
Br 0.833 0.359 0.429
Br 0.487 0.921 0.731
Br 0.100 0.285 0.474
Br 0.933 0.057 0.627
Br 0.760 0.837 0.772
Br 0.809 0.190 0.881
Br 0.189 0.809 0.121
Br 0.856 0.531 0.974
Br 0.037 0.761 0.821
Br 0.686 0.321 0.132
Br 0.311 0.676 0.868
Br 0.141 0.468 0.027
Br 0.961 0.237 0.181
Br 0.000 0.586 0.276
Br 0.396 0.212 0.524
Br 0.051 0.923 0.375
Br 0.239 0.161 0.214
Br 0.885 0.720 0.533
Br 0.511 0.077 0.268
Br 0.345 0.875 0.427
Br 0.158 0.637 0.586
Br 0.218 0.993 0.685
Br 0.578 0.604 0.915
Br 0.263 0.340 0.772
Br 0.435 0.561 0.628
Br 0.093 0.117 0.927
Br 0.709 0.476 0.669
Br 0.533 0.257 0.826
Br 0.364 0.038 0.972
Ti has 4 Br at 2.31–2.32 Å; Sn has 4 Br at 2.43–2.44 Å; Pb has 4 Br at 2.52 Å.

The lowest states of the two searches for Ti3Sn2PbBr24, in the potential:
group  atoms  Å³/atom  meV/atom
P1        60    34.06       0.0
P1        60    34.06       0.0
P1        60    34.07       0.0
P1        60    34.07       0.1
P1        60    34.07       0.1
P1        60    34.07       0.1
P2        60    34.08       0.1
P2        60    34.08       0.1
P1        60    34.07       0.1
P2        60    34.08       0.1
P2        60    34.07       0.1
P2        60    34.08       0.1

The lowest of them:
P1; a 10.411, b 11.052, c 18.750, α 98.4, β 94.0, γ 105.5
Ti 0.632 0.210 0.208
Ti 0.132 0.043 0.042
Ti 0.372 0.624 0.122
Ti 0.127 0.710 0.711
Ti 0.369 0.290 0.791
Ti 0.629 0.876 0.877
Sn 0.874 0.791 0.290
Sn 0.371 0.958 0.456
Sn 0.870 0.457 0.957
Sn 0.867 0.123 0.624
Pb 0.133 0.378 0.377
Pb 0.626 0.543 0.543
Br 0.574 0.049 0.107
Br 0.932 0.960 0.395
Br 0.813 0.877 0.184
Br 0.684 0.622 0.311
Br 0.951 0.123 0.064
Br 0.562 0.874 0.433
Br 0.689 0.128 0.309
Br 0.813 0.371 0.188
Br 0.073 0.206 0.266
Br 0.931 0.625 0.063
Br 0.312 0.044 0.351
Br 0.182 0.788 0.479
Br 0.452 0.290 0.229
Br 0.552 0.543 0.100
Br 0.193 0.288 0.486
Br 0.327 0.553 0.352
Br 0.567 0.370 0.433
Br 0.431 0.785 0.222
Br 0.314 0.706 0.021
Br 0.193 0.463 0.143
Br 0.936 0.463 0.400
Br 0.063 0.707 0.266
Br 0.191 0.961 0.142
Br 0.311 0.205 0.021
Br 0.069 0.550 0.610
Br 0.428 0.451 0.892
Br 0.310 0.372 0.691
Br 0.189 0.129 0.813
Br 0.431 0.630 0.568
Br 0.059 0.373 0.933
Br 0.188 0.629 0.811
Br 0.306 0.872 0.690
Br 0.569 0.716 0.776
Br 0.430 0.123 0.564
Br 0.809 0.544 0.852
Br 0.682 0.287 0.980
Br 0.947 0.791 0.733
Br 0.058 0.039 0.602
Br 0.688 0.795 0.977
Br 0.809 0.037 0.855
Br 0.074 0.884 0.941
Br 0.928 0.290 0.731
Br 0.810 0.210 0.518
Br 0.679 0.954 0.647
Br 0.449 0.957 0.898
Br 0.548 0.209 0.770
Br 0.688 0.454 0.653
Br 0.822 0.717 0.520
Ti has 4 Br at 2.31–2.32 Å; Sn has 4 Br at 2.43–2.44 Å; Pb has 4 Br at 2.52 Å.

The lowest states of the two searches for Ti2SnPbBr16, in the potential:
group  atoms  Å³/atom  meV/atom
P-1       40    34.03       0.0
P2        20    34.05       0.0
P2        20    34.06       0.0
P1        40    34.06       0.0
P1        40    34.05       0.0
P1        40    34.05       0.0
P1        40    34.06       0.1
P-1       40    34.04       0.1
P-1       40    34.06       0.1
P1        40    34.07       0.1
P1        40    34.07       0.1
P2/c      40    34.07       0.1

The lowest of them:
P-1; a 11.157, b 12.351, c 12.357, α 66.6, β 63.2, γ 90.0
Ti 2i 0.754 0.000 0.750
Ti 2i 0.254 0.001 0.750
Sn 2i 0.246 0.500 0.750
Pb 2i 0.745 0.500 0.750
Br 2i 0.534 0.370 0.440
Br 2i 0.956 0.121 0.069
Br 2i 0.649 0.366 0.686
Br 2i 0.585 0.633 0.816
Br 2i 0.725 0.121 0.568
Br 2i 0.776 0.364 0.947
Br 2i 0.843 0.121 0.811
Br 2i 0.904 0.879 0.689
Br 2i 0.154 0.372 0.686
Br 2i 0.089 0.629 0.813
Br 2i 0.226 0.123 0.568
Br 2i 0.274 0.370 0.942
Br 2i 0.343 0.121 0.812
Br 2i 0.404 0.880 0.688
Br 2i 0.544 0.879 0.932
Br 2i 0.972 0.635 0.552
Ti has 4 Br at 2.32 Å; Sn has 4 Br at 2.44 Å; Pb has 4 Br at 2.52 Å.

The lowest states of the two searches for TiSnPbBr12, in the potential:
group  atoms  Å³/atom  meV/atom
P1        30    33.50       0.0
P1        30    33.96       0.8
P1        30    34.34       1.3
P1        30    33.91       1.7
P1        30    34.16       1.9
P1        30    34.11       3.0
P1        15    33.20      10.2
C2/c      30    34.29      10.9
C2/c      30    34.30      10.9
C2        30    34.29      10.9
C2        30    34.29      10.9
C2        30    34.29      11.0

The lowest of them:
P1; a 7.398, b 11.036, c 12.440, α 92.4, β 97.9, γ 90.6
Ti 0.817 0.436 0.025
Ti 0.168 0.934 0.113
Sn 0.073 0.724 0.610
Sn 0.708 0.316 0.466
Pb 0.359 0.294 0.089
Pb 0.627 0.798 0.051
Br 0.442 0.410 0.364
Br 0.266 0.749 0.468
Br 0.070 0.910 0.721
Br 0.758 0.685 0.527
Br 0.977 0.817 0.216
Br 0.081 0.505 0.149
Br 0.610 0.560 0.140
Br 0.518 0.361 0.903
Br 0.998 0.305 0.919
Br 0.199 0.561 0.722
Br 0.153 0.222 0.670
Br 0.810 0.605 0.904
Br 0.239 0.129 0.518
Br 0.708 0.100 0.416
Br 0.606 0.051 0.738
Br 0.669 0.349 0.656
Br 0.752 0.266 0.148
Br 0.459 0.868 0.238
Br 0.177 0.117 0.234
Br 0.913 0.995 0.988
Br 0.232 0.756 0.990
Br 0.575 0.849 0.767
Br 0.984 0.411 0.421
Br 0.384 0.050 0.999
Ti has 6 Br at 2.40–2.64 Å; Sn has 4 Br at 2.43–2.46 Å; Pb has 6 or 7 Br at 2.86–3.36 Å; Br–Br contacts of 2.29 Å.

The lowest states of the two searches for Ti3SnPb2Br24, in the potential:
group  atoms  Å³/atom  meV/atom
P1        60    34.07       0.0
P1        60    34.07       0.0
P1        60    34.06       0.0
P1        60    34.07       0.1
P1        60    34.08       0.1
P1        60    34.07       0.1
P1        60    34.07       0.1
P2        60    34.09       0.1
P2        60    34.08       0.1
P1        60    34.09       0.1
P2        60    34.08       0.1
P1        60    34.08       0.2

The lowest of them:
P1; a 10.409, b 11.048, c 18.770, α 98.3, β 94.2, γ 105.5
Ti 0.131 0.793 0.375
Ti 0.370 0.040 0.125
Ti 0.127 0.460 0.045
Ti 0.631 0.959 0.542
Ti 0.868 0.873 0.959
Ti 0.630 0.627 0.209
Sn 0.872 0.206 0.290
Sn 0.373 0.374 0.456
Pb 0.625 0.292 0.877
Pb 0.368 0.707 0.791
Pb 0.131 0.126 0.711
Pb 0.873 0.541 0.624
Br 0.565 0.117 0.768
Br 0.933 0.375 0.396
Br 0.810 0.293 0.185
Br 0.684 0.037 0.313
Br 0.948 0.541 0.066
Br 0.549 0.958 0.103
Br 0.690 0.546 0.310
Br 0.810 0.787 0.188
Br 0.073 0.633 0.274
Br 0.927 0.033 0.060
Br 0.309 0.122 0.025
Br 0.190 0.878 0.146
Br 0.430 0.381 0.902
Br 0.566 0.622 0.767
Br 0.188 0.379 0.145
Br 0.307 0.621 0.023
Br 0.570 0.466 0.109
Br 0.429 0.878 0.902
Br 0.308 0.797 0.681
Br 0.172 0.531 0.814
Br 0.951 0.873 0.396
Br 0.061 0.121 0.266
Br 0.191 0.036 0.821
Br 0.326 0.302 0.688
Br 0.070 0.955 0.600
Br 0.434 0.543 0.562
Br 0.313 0.460 0.350
Br 0.185 0.204 0.479
Br 0.450 0.708 0.231
Br 0.049 0.793 0.938
Br 0.190 0.711 0.475
Br 0.312 0.954 0.354
Br 0.574 0.800 0.441
Br 0.429 0.200 0.225
Br 0.811 0.955 0.859
Br 0.688 0.712 0.980
Br 0.933 0.211 0.735
Br 0.068 0.453 0.600
Br 0.688 0.204 0.987
Br 0.821 0.467 0.854
Br 0.067 0.298 0.945
Br 0.933 0.715 0.734
Br 0.812 0.630 0.514
Br 0.677 0.365 0.647
Br 0.450 0.039 0.563
Br 0.562 0.289 0.433
Br 0.688 0.877 0.643
Br 0.812 0.121 0.522
Ti has 4 Br at 2.31–2.32 Å; Sn has 4 Br at 2.43–2.44 Å; Pb has 4 Br at 2.52 Å.
